# Excerpts of the magnetic runs: Mn2Zn3Cu2Ni2Cl18 (part 3 of 3)

These runs are our DFT code's, and start from VASP's structure. Unless another functional is named they are based on r²SCAN, with a Hubbard U where the polymorph has one.

The nominal charges in Mn2Zn3Cu2Ni2Cl18 are Mn +2, Zn +2, Cu +2, Ni +2 and Cl -1.

Unlike fillings after relaxation of the cell and atoms in r²SCAN+U+D4, polymorph S2152. The spin orders are calculated on filling 1
state      atoms  volume (Å³ an atom)  space group  E (eV)         gap (eV)  moments (μB)
filling 1  54     21.572               P1           -124546.54688  1.012     Cl |m| 0.02 to 0.15 Mn +4.51,+4.50,+4.48,+4.47 Ni +1.74,+1.74,+1.74,+1.73 Cu +0.61,+0.61,+0.61,+0.61
filling 2  54     21.447               P1           -124542.99956  1.018     Cl |m| 0.02 to 0.17 Mn +4.51,+4.50,+4.48,+4.47 Ni +0.02,+0.05,+0.05,+0.02 Cu +0.61,+0.60,+0.61,+0.60

The same in HSE06+D4, polymorph S2152
state      E (eV)         gap (eV)  moments (μB)
filling 1  -124312.35409  2.152     Cl |m| 0.03 to 0.15 Mn +4.49,+4.49,+4.47,+4.46 Ni +1.70,+1.70,+1.70,+1.70 Cu +0.68,+0.67,+0.68,+0.68
filling 2  -124309.61434  2.158     Cl |m| 0.00 to 0.17 Mn +4.49,+4.48,+4.46,+4.46 Ni +0.01,+0.03,+0.01,+0.01 Cu +0.68,+0.67,+0.68,+0.67

The primitive cell to which the supercells and wavevectors below refer, and its spins, polymorph S2152
a =  10.5461  -0.0021   0.0009  (Å; length 10.546)
b =   5.2676   9.4343   0.0004  (Å; length 10.805)
c =   5.2408   1.0182  11.7070  (Å; length 12.867)
element  fractional position   moment (μB)
Mn       0.9998 0.0010 0.9998  +4.51
Mn       0.3367 0.8316 0.4990  +4.50
Mn       0.3286 0.4949 0.5071  +4.48
Mn       0.9998 0.1663 0.5021  +4.47
Ni       0.3414 0.6657 0.9942  +1.74
Ni       0.6691 0.3328 0.9967  +1.74
Ni       0.9982 0.3368 0.9996  +1.74
Ni       0.3358 0.1605 0.5038  +1.73
Cu       0.9971 0.8359 0.4956  +0.61
Cu       0.3319 0.0057 0.0044  +0.60
Cu       0.6715 0.6616 0.9918  +0.61
Cu       0.9998 0.4925 0.5078  +0.61

Collinear spin orders in r²SCAN+U, polymorph S2152: the lowest 14 of 38, each against parallel spins in its own supercell (rows of the matrix on the primitive cell)
supercell    spins         above parallel (meV a primitive cell)  gap (eV)
100/010/001  uudduuuduuud  -8.337                                 1.06
100/010/001  uddduuudduud  -5.617                                 1.04
100/010/001  uuuduuuuuuuu  -4.681                                 1.05
100/010/001  uudduuudduud  -1.787                                 1.06
100/010/001  uuddddduuddu  -0.269                                 1.05
100/010/001  uduuuuuuuuuu  0.554                                  1.03
100/010/001  uddduuududud  4.371                                  1.03
100/010/001  uuuddddddddd  4.648                                  1.04
100/010/001  uuuudddduddd  4.802                                  1.04
100/010/001  uuduududuuud  7.320                                  1.03
100/010/001  uduuduuududu  7.781                                  1.04
100/010/001  uudddudduudd  10.562                                 1.06
100/010/001  uddddddududu  11.265                                 1.03
100/010/001  ududuudddudu  14.685                                 1.04

The order that is called the lowest from here on, polymorph S2152
uudduuuduuud in 100/010/001


Our DFT code, HSE06, polymorph S2152, the lowest order, run in supercell 100/010/001
Crystal: 54 atoms, lattice volume = 1164.873 Å³
Magnetization: 6.0000 μB (269.0000 up, 263.0000 down)
Absolute magnetization: 32.5624 μB (∫|ρ↑−ρ↓|, with the PAW one-centre terms)
E sigma→0 (E₀):  -124300.336032 eV

Our DFT code, HSE06, polymorph S2152, a rival (uddduuudduud in 100/010/001), run in supercell 100/010/001
Crystal: 54 atoms, lattice volume = 1164.873 Å³
Magnetization: -6.0000 μB (263.0000 up, 269.0000 down)
Absolute magnetization: 32.7856 μB (∫|ρ↑−ρ↓|, with the PAW one-centre terms)
E sigma→0 (E₀):  -124300.326577 eV

That rival above the lowest order, polymorph S2152. It is the closest among the orders that fit one supercell with the lowest, kept their moments before the hybrid and differ from it in the fitted pairs' alignments. The hybrid's difference is rounded to a hundredth of a meV
functional  meV a primitive cell
r²SCAN+U    2.720
HSE06       9.460



The lowest order after its own relaxation in r²SCAN+U+D4, polymorph S2152
state         atoms  volume (Å³ an atom)  space group  E (eV)         gap (eV)  moments (μB)
lowest order  54     21.557               P1           -124546.55573  1.053     Cl |m| 0.00 to 0.15 Mn +4.51,+4.50,-4.48,-4.47 Ni +1.74,+1.74,+1.74,-1.73 Cu +0.61,+0.60,+0.61,-0.61



Our DFT code, the lowest of the runs with spin–orbit coupling, polymorph S2152. Fully relativistic potentials give this energy a zero of its own.
  R²SCAN+U gives a shell that isn't half full too little orbital moment, in an f shell by several times, so its orbital and total
  moments here are unreliable
Magnetization: |M| = 5.9916 μB,  M = (+5.8828, +0.0366, -1.1363) μB
E sigma→0 (E₀):  -124497.831837 eV
--- Hubbard shell moments (per corrected site; Tr N in electrons; μ in μ_B) ---
  shell 0 (Mn): Tr N=5.2255  μ_S=(+4.6623, +0.0290, -0.9004)  μ_L=(+0.0021, +0.0000, -0.0004)  μ=(+4.6645, +0.0290, -0.9008)
  shell 1 (Mn): Tr N=5.2296  μ_S=(+4.6567, +0.0289, -0.8993)  μ_L=(+0.0023, -0.0000, -0.0005)  μ=(+4.6590, +0.0289, -0.8997)
  shell 2 (Mn): Tr N=5.2294  μ_S=(-4.6556, -0.0289, +0.8990)  μ_L=(-0.0022, -0.0001, +0.0003)  μ=(-4.6578, -0.0290, +0.8993)
  shell 3 (Mn): Tr N=5.2311  μ_S=(-4.6526, -0.0289, +0.8985)  μ_L=(-0.0022, +0.0000, +0.0007)  μ=(-4.6547, -0.0289, +0.8992)
  shell 4 (Ni): Tr N=8.2615  μ_S=(+1.6900, +0.0105, -0.3264)  μ_L=(+0.0883, +0.0011, -0.0177)  μ=(+1.7783, +0.0116, -0.3441)
  (the other shells' lines are left out)



Our DFT code, high-frequency dielectric tensor by linear response in HSE06, polymorph S2152, and the hybrid's share of exact exchange
  3.723   -0.005   -0.001
 -0.005    3.499   -0.002
 -0.001   -0.002    2.880
3 / trace = 3 / 10.103 = 0.297
Our DFT code warned that the k-mesh looks too coarse for this response.

On the structure relaxed in r2SCAN+EpsX+D4, polymorph S2152 (54 atoms, P1, 21.326 Å³ an atom). The gaps are between the points of a coarse k-mesh, and so are upper limits
method and order                E (eV)         gap (eV)  net moment (μB)  moments (μB)
r2SCAN+EpsX+D4, lowest order    -124518.62705  4.212     6.0              Cl |m| 0.00 to 0.12 Mn +4.53,+4.52,-4.51,-4.50 Ni +1.77,+1.77,+1.77,-1.76 Cu +0.75,+0.75,+0.75,-0.75
r2SCAN+EpsX+D4, parallel spins  -124518.62328  4.181     32.0             Cl |m| 0.02 to 0.12 Mn +4.53,+4.53,+4.51,+4.50 Ni +1.77,+1.77,+1.77,+1.76 Cu +0.75,+0.75,+0.75,+0.75
HSE06+D4, lowest order          -124312.39188  2.136     6.0              Cl |m| 0.00 to 0.15 Mn +4.48,+4.47,-4.45,-4.44 Ni +1.70,+1.70,+1.70,-1.69 Cu +0.68,+0.67,+0.68,-0.68

The lowest order's own cell after that relaxation, and its moments over 0.3 μB, polymorph S2152
a =  10.5241  -0.0011   0.0012  (Å; length 10.524)
b =   5.2575   9.4055   0.0090  (Å; length 10.775)
c =   5.2303   1.0260  11.6351  (Å; length 12.798)
element  fractional position   moment (μB)
Mn       0.0005 0.0003 0.9997  +4.53
Mn       0.3357 0.8319 0.4991  +4.52
Mn       0.3294 0.4957 0.5060  -4.51
Mn       0.0003 0.1659 0.5021  -4.50
Ni       0.3417 0.6651 0.9946  +1.77
Ni       0.6700 0.3321 0.9964  +1.77
Ni       0.9986 0.3363 0.9998  +1.77
Ni       0.3356 0.1611 0.5034  -1.76
Cu       0.9964 0.8359 0.4956  +0.75
Cu       0.3325 0.0050 0.0041  +0.75
Cu       0.6705 0.6627 0.9930  +0.75
Cu       0.9998 0.4933 0.5073  -0.75

Starting structure, polymorph S2313, as r²SCAN+rVV10 relaxed it
atoms  volume (Å³ an atom)
54     20.973

Our DFT code, linear response in r²SCAN+U, polymorph S2313, in a first state, with U in = Cu 4.0 eV, Mn 4.0 eV, Ni 4.0 eV, cell repeated 1×1×1
Crystal: 54 atoms, lattice volume = 1132.537 Å³
Mn (atom 36 and its equivalents): n₀ = 5.2162, χ₀ = -0.0485 eV⁻¹, χ = -0.0428 eV⁻¹, U = 2.730 eV
Mn (atom 37 and its equivalents): n₀ = 5.2132, χ₀ = -0.0476 eV⁻¹, χ = -0.0422 eV⁻¹, U = 2.682 eV
Mn (atom 38 and its equivalents): n₀ = 5.2118, χ₀ = -0.0475 eV⁻¹, χ = -0.0421 eV⁻¹, U = 2.698 eV
Mn (atom 39 and its equivalents): n₀ = 5.2139, χ₀ = -0.0479 eV⁻¹, χ = -0.0424 eV⁻¹, U = 2.703 eV
Ni (atom 40 and its equivalents): n₀ = 8.2840, χ₀ = -0.0914 eV⁻¹, χ = -0.0660 eV⁻¹, U = 4.215 eV
Ni (atom 41 and its equivalents): n₀ = 8.2838, χ₀ = -0.0912 eV⁻¹, χ = -0.0659 eV⁻¹, U = 4.221 eV
Ni (atom 42 and its equivalents): n₀ = 8.2843, χ₀ = -0.0909 eV⁻¹, χ = -0.0657 eV⁻¹, U = 4.210 eV
Ni (atom 43 and its equivalents): n₀ = 8.2845, χ₀ = -0.0912 eV⁻¹, χ = -0.0659 eV⁻¹, U = 4.214 eV
Cu (atom 44 and its equivalents): n₀ = 9.4033, χ₀ = -0.1222 eV⁻¹, χ = -0.0884 eV⁻¹, U = 3.128 eV
Cu (atom 45 and its equivalents): n₀ = 9.4049, χ₀ = -0.1209 eV⁻¹, χ = -0.0876 eV⁻¹, U = 3.146 eV
Cu (atom 46 and its equivalents): n₀ = 9.4044, χ₀ = -0.1194 eV⁻¹, χ = -0.0869 eV⁻¹, U = 3.128 eV
Cu (atom 47 and its equivalents): n₀ = 9.4050, χ₀ = -0.1218 eV⁻¹, χ = -0.0882 eV⁻¹, U = 3.124 eV

Our DFT code, linear response in r²SCAN+U, polymorph S2313, in the lowest state of the search below, with U in = Cu 3.13 eV, Mn 2.7 eV, Ni 4.21 eV, cell repeated 1×1×1
Crystal: 54 atoms, lattice volume = 1132.537 Å³
Mn (atom 36 and its equivalents): n₀ = 5.2415, χ₀ = -0.0568 eV⁻¹, χ = -0.0488 eV⁻¹, U = 2.889 eV
Mn (atom 37 and its equivalents): n₀ = 5.2383, χ₀ = -0.0557 eV⁻¹, χ = -0.0481 eV⁻¹, U = 2.840 eV
Mn (atom 38 and its equivalents): n₀ = 5.2367, χ₀ = -0.0557 eV⁻¹, χ = -0.0480 eV⁻¹, U = 2.859 eV
Mn (atom 39 and its equivalents): n₀ = 5.2390, χ₀ = -0.0561 eV⁻¹, χ = -0.0484 eV⁻¹, U = 2.863 eV
Ni (atom 40 and its equivalents): n₀ = 8.2783, χ₀ = -0.0890 eV⁻¹, χ = -0.0648 eV⁻¹, U = 4.205 eV
Ni (atom 41 and its equivalents): n₀ = 8.2781, χ₀ = -0.0889 eV⁻¹, χ = -0.0647 eV⁻¹, U = 4.211 eV
Ni (atom 42 and its equivalents): n₀ = 8.2785, χ₀ = -0.0886 eV⁻¹, χ = -0.0646 eV⁻¹, U = 4.200 eV
Ni (atom 43 and its equivalents): n₀ = 8.2789, χ₀ = -0.0889 eV⁻¹, χ = -0.0647 eV⁻¹, U = 4.203 eV
Cu (atom 44 and its equivalents): n₀ = 9.4081, χ₀ = -0.1232 eV⁻¹, χ = -0.0890 eV⁻¹, U = 3.115 eV
Cu (atom 45 and its equivalents): n₀ = 9.4095, χ₀ = -0.1219 eV⁻¹, χ = -0.0882 eV⁻¹, U = 3.132 eV
Cu (atom 46 and its equivalents): n₀ = 9.4092, χ₀ = -0.1204 eV⁻¹, χ = -0.0876 eV⁻¹, U = 3.114 eV
Cu (atom 47 and its equivalents): n₀ = 9.4098, χ₀ = -0.1228 eV⁻¹, χ = -0.0888 eV⁻¹, U = 3.112 eV

U by element, polymorph S2313. The U used comes from the state before the last search, as the mean over that element's sites, and the last column is how far it moves when recalculated in that search's lowest state
element  U used (eV)  from             change (eV)
Cu       3.13         linear response  -0.01
Mn       2.7          linear response  0.16
Ni       4.21         linear response  -0.01

Occupation-matrix control in r²SCAN+U, polymorph S2313, Mn with 5 electrons: 5 of 5 starts converged (the shell has 1 high-spin filling), and the lowest 5 are listed
start                        above lowest (eV an ion)  gap (eV)  moments (μB)
↑ z2 xz yz x2-y2 xy, ↓ none  0.0000                    0.90      Cl |m| 0.00 to 0.14 Mn |m| 4.45 to 4.48 Ni |m| 1.72 to 1.72 Cu |m| 0.61 to 0.61
↑ z2 xz yz xy, ↓ yz          0.9765                    0.67      Cl |m| 0.00 to 0.13 Mn |m| 2.73 to 4.46 Ni |m| 1.72 to 1.72 Cu |m| 0.59 to 0.61
↑ z2 xz yz xy, ↓ xz          1.4626                    0.65      Cl |m| 0.00 to 0.13 Mn |m| 2.73 to 4.45 Ni |m| 1.72 to 1.72 Cu |m| 0.60 to 0.61
↑ xz yz xy, ↓ yz xy          2.3197                    1.04      Cl |m| 0.00 to 0.13 Mn |m| 0.92 to 0.93 Ni |m| 1.72 to 1.72 Cu |m| 0.60 to 0.61
↑ xz yz xy, ↓ xz yz          3.3697                    0.56      Cl |m| 0.00 to 0.13 Mn |m| 0.94 to 0.96 Ni |m| 1.72 to 1.72 Cu |m| 0.59 to 0.60

Occupation-matrix control in r²SCAN+U, polymorph S2313, Ni with 8 electrons: 12 of 12 starts converged (the shell has 10 high-spin fillings), and the lowest 10 are listed
start                               above lowest (eV an ion)  gap (eV)  moments (μB)
↑ z2 xz yz x2-y2 xy, ↓ xz yz xy     0.0000                    0.90      Cl |m| 0.00 to 0.14 Mn |m| 4.45 to 4.48 Ni |m| 1.72 to 1.72 Cu |m| 0.60 to 0.61
↑ z2 xz yz x2-y2 xy, ↓ yz x2-y2 xy  0.7645                    0.92      Cl |m| 0.00 to 0.13 Mn |m| 4.45 to 4.48 Ni |m| 1.78 to 1.78 Cu |m| 0.60 to 0.61
↑ z2 xz yz x2-y2 xy, ↓ z2 yz xy     0.7646                    0.92      Cl |m| 0.00 to 0.13 Mn |m| 4.45 to 4.48 Ni |m| 1.78 to 1.78 Cu |m| 0.60 to 0.61
↑ z2 xz yz x2-y2 xy, ↓ xz x2-y2 xy  0.7924                    0.87      Cl |m| 0.00 to 0.14 Mn |m| 4.45 to 4.48 Ni |m| 1.79 to 1.79 Cu |m| 0.60 to 0.61
↑ z2 xz yz x2-y2 xy, ↓ z2 xz xy     0.7925                    0.87      Cl |m| 0.00 to 0.14 Mn |m| 4.45 to 4.48 Ni |m| 1.79 to 1.79 Cu |m| 0.60 to 0.61
↑ z2 xz yz x2-y2 xy, ↓ xz yz x2-y2  0.8397                    0.86      Cl |m| 0.00 to 0.14 Mn |m| 4.45 to 4.48 Ni |m| 1.79 to 1.80 Cu |m| 0.60 to 0.61
↑ z2 xz yz xy, ↓ z2 xz yz xy        0.8779                    0.92      Cl |m| 0.00 to 0.14 Mn |m| 4.45 to 4.48 Ni |m| 0.01 to 0.01 Cu |m| 0.61 to 0.61
↑ z2 xz yz x2-y2 xy, ↓ z2 xz x2-y2  2.2347                    0.85      Cl |m| 0.00 to 0.12 Mn |m| 4.45 to 4.48 Ni |m| 1.87 to 1.87 Cu |m| 0.60 to 0.61
↑ z2 xz yz x2-y2 xy, ↓ z2 yz x2-y2  2.2600                    0.93      Cl |m| 0.00 to 0.12 Mn |m| 4.45 to 4.48 Ni |m| 1.87 to 1.88 Cu |m| 0.60 to 0.61
↑ z2 xz yz x2-y2 xy, ↓ z2 x2-y2 xy  2.2639                    0.74      Cl |m| 0.00 to 0.12 Mn |m| 4.45 to 4.48 Ni |m| 1.87 to 1.88 Cu |m| 0.60 to 0.61

Occupation-matrix control in r²SCAN+U, polymorph S2313, Cu with 9 electrons: 5 of 5 starts converged, and the lowest 5 end within 1 meV an ion of each other
above lowest (eV an ion)  gap (eV)  moments (μB)
0.0000                    0.90      Cl |m| 0.00 to 0.14 Mn |m| 4.45 to 4.48 Ni |m| 1.72 to 1.72 Cu |m| 0.60 to 0.61

U-ramping in r²SCAN+U, polymorph S2313
share of U  E (eV)         gap (eV)
0           -124547.15617  0.231
0.1         -124546.50037  0.31
0.2         -124545.85815  0.388
0.4         -124544.61289  0.532
0.6         -124543.41803  0.667
0.8         -124542.27205  0.789
1           -124541.17368  0.903

The routes to the ground state at that U, polymorph S2313. Each is named for its start, which the run is free to leave. The fillings tried have the nominal charge's count of electrons, or one within an electron of it. Where none of them beat the state that the search began with, an element's lowest filling is that state's
route                          E (eV)         gap (eV)  moments (μB)
lowest of all                  -124541.17913  0.906     Cl |m| 0.00 to 0.14 Mn -4.45,-4.48,-4.46,+4.46 Ni +1.72,+1.72,+1.72,+1.71 Cu +0.61,+0.60,+0.60,+0.60
each element's lowest filling  -124541.17368  0.903     Cl |m| 0.00 to 0.14 Mn +4.45,+4.48,+4.46,+4.46 Ni +1.72,+1.72,+1.72,+1.72 Cu +0.61,+0.61,+0.61,+0.61
Our code's search              -124541.17913  0.906     Cl |m| 0.00 to 0.14 Mn -4.45,-4.48,-4.46,+4.46 Ni +1.72,+1.72,+1.72,+1.71 Cu +0.61,+0.60,+0.60,+0.60
U-ramping                      -124541.17368  0.903     Cl |m| 0.00 to 0.14 Mn +4.45,+4.48,+4.46,+4.46 Ni +1.72,+1.72,+1.72,+1.72 Cu +0.61,+0.61,+0.61,+0.61

Unlike fillings after relaxation of the cell and atoms in r²SCAN+U+D4, polymorph S2313. The spin orders are calculated on filling 1
state      atoms  volume (Å³ an atom)  space group  E (eV)         gap (eV)  moments (μB)
filling 1  54     21.565               P1           -124546.53187  0.987     Cl |m| 0.00 to 0.13 Mn +4.47,+4.50,+4.48,+4.48 Ni +1.74,+1.74,+1.73,+1.73 Cu +0.61,+0.61,+0.61,+0.61
filling 2  54     21.52                P1           -124543.00625  1.023     Cl |m| 0.00 to 0.14 Mn +4.47,+4.50,+4.48,+4.48 Ni +0.01,+0.01,+0.02,+0.01 Cu +0.60,+0.61,+0.61,+0.61

The same in HSE06+D4, polymorph S2313
state      E (eV)         gap (eV)  moments (μB)
filling 1  -124312.3427   2.112     Cl |m| 0.00 to 0.13 Mn +4.45,+4.49,+4.47,+4.47 Ni +1.70,+1.70,+1.70,+1.70 Cu +0.68,+0.68,+0.68,+0.68
filling 2  -124309.65301  2.151     Cl |m| 0.00 to 0.14 Mn +4.45,+4.48,+4.46,+4.46 Ni +0.01,+0.00,+0.01,+0.00 Cu +0.67,+0.68,+0.68,+0.67

The primitive cell to which the supercells and wavevectors below refer, and its spins, polymorph S2313
a =  10.5435   0.0002   0.0030  (Å; length 10.543)
b =   5.2510   9.4304  -0.0031  (Å; length 10.794)
c =   5.2436   3.1883  11.7122  (Å; length 13.223)
element  fractional position   moment (μB)
Mn       0.7784 0.9468 0.9939  +4.47
Mn       0.1129 0.6107 0.9971  +4.50
Mn       0.3891 0.8858 0.5014  +4.48
Mn       0.1108 0.2776 0.9893  +4.48
Ni       0.3871 0.2230 0.4999  +1.74
Ni       0.7260 0.8993 0.4919  +1.74
Ni       0.1158 0.9415 0.9919  +1.73
Ni       0.4471 0.6128 0.0007  +1.73
Cu       0.0560 0.5623 0.4926  +0.61
Cu       0.0590 0.2204 0.5007  +0.61
Cu       0.7702 0.6130 0.0009  +0.61
Cu       0.7827 0.2762 0.9885  +0.61

Collinear spin orders in r²SCAN+U, polymorph S2313: the lowest 14 of 38, each against parallel spins in its own supercell (rows of the matrix on the primitive cell)
supercell    spins         above parallel (meV a primitive cell)  gap (eV)
100/010/001  udduuudduudd  -5.604                                 1.02
100/010/001  uududduudduu  -5.253                                 1.00
100/010/001  uduuuudduudd  -3.611                                 1.02
100/010/001  uudduudduudd  -3.026                                 1.01
100/010/001  uudddduudduu  -2.691                                 1.00
100/010/001  uuuudddddddd  -2.348                                 0.99
100/010/001  uddduuuuuuuu  -2.265                                 1.01
100/010/001  uuduuudduudd  -0.860                                 1.01
100/010/001  uudddduuddud  0.500                                  1.00
100/010/001  uuuudddduddd  5.459                                  1.00
100/010/001  ududdddddddu  5.615                                  1.02
100/010/001  uddduddduuud  6.935                                  1.01
100/010/001  uduuduududdd  8.200                                  1.02
100/010/001  uduudduududu  8.880                                  1.02



Our DFT code, HSE06, polymorph S2313, the lowest order, run in supercell 100/010/001
Crystal: 54 atoms, lattice volume = 1164.530 Å³
Magnetization: 0.0000 μB (266.0000 up, 266.0000 down)
Absolute magnetization: 32.2484 μB (∫|ρ↑−ρ↓|, with the PAW one-centre terms)
E sigma→0 (E₀):  -124300.312144 eV

Our DFT code, HSE06, polymorph S2313, a rival (uududduudduu in 100/010/001), run in supercell 100/010/001
Crystal: 54 atoms, lattice volume = 1164.530 Å³
Magnetization: 10.0000 μB (271.0000 up, 261.0000 down)
Absolute magnetization: 32.7777 μB (∫|ρ↑−ρ↓|, with the PAW one-centre terms)
E sigma→0 (E₀):  -124300.305476 eV

That rival above the lowest order, polymorph S2313. It is the closest among the orders that fit one supercell with the lowest, kept their moments before the hybrid and differ from it in the fitted pairs' alignments. The hybrid's difference is rounded to a hundredth of a meV
functional  meV a primitive cell
r²SCAN+U    0.351
HSE06       6.670



The lowest order after its own relaxation in r²SCAN+U+D4, polymorph S2313
state         atoms  volume (Å³ an atom)  space group  E (eV)         gap (eV)  moments (μB)
lowest order  54     21.564               P1           -124546.53839  1.02      Cl |m| 0.00 to 0.12 Mn +4.47,-4.50,-4.48,+4.48 Ni +1.73,+1.73,-1.73,-1.73 Cu +0.61,+0.60,-0.60,-0.60



Our DFT code, the lowest of the runs with spin–orbit coupling, polymorph S2313. Fully relativistic potentials give this energy a zero of its own.
  R²SCAN+U gives a shell that isn't half full too little orbital moment, in an f shell by several times, so its orbital and total
  moments here are unreliable
Magnetization: |M| = 0.0002 μB,  M = (-0.0001, -0.0000, -0.0002) μB
E sigma→0 (E₀):  -124497.817313 eV
--- Hubbard shell moments (per corrected site; Tr N in electrons; μ in μ_B) ---
  shell 0 (Mn): Tr N=5.2306  μ_S=(+4.6670, -0.7302, +0.3729)  μ_L=(+0.0022, -0.0005, +0.0004)  μ=(+4.6692, -0.7307, +0.3734)
  shell 1 (Mn): Tr N=5.2302  μ_S=(-4.6712, +0.7309, -0.3733)  μ_L=(-0.0022, +0.0003, -0.0002)  μ=(-4.6735, +0.7312, -0.3734)
  shell 2 (Mn): Tr N=5.2269  μ_S=(-4.6721, +0.7310, -0.3733)  μ_L=(-0.0022, +0.0003, -0.0004)  μ=(-4.6743, +0.7313, -0.3737)
  shell 3 (Mn): Tr N=5.2270  μ_S=(+4.6711, -0.7309, +0.3733)  μ_L=(+0.0022, -0.0003, +0.0001)  μ=(+4.6733, -0.7312, +0.3733)
  shell 4 (Ni): Tr N=8.2619  μ_S=(+1.6948, -0.2652, +0.1354)  μ_L=(+0.0884, -0.0138, +0.0063)  μ=(+1.7832, -0.2790, +0.1417)
  (the other shells' lines are left out)



Our DFT code, high-frequency dielectric tensor by linear response in HSE06, polymorph S2313, and the hybrid's share of exact exchange
  3.732   -0.016   -0.005
 -0.016    3.508   -0.007
 -0.005   -0.007    2.882
3 / trace = 3 / 10.122 = 0.296
Our DFT code warned that the k-mesh looks too coarse for this response.

On the structure relaxed in r2SCAN+EpsX+D4, polymorph S2313 (54 atoms, P1, 21.324 Å³ an atom). The gaps are between the points of a coarse k-mesh, and so are upper limits
method and order                E (eV)         gap (eV)  net moment (μB)  moments (μB)
r2SCAN+EpsX+D4, lowest order    -124518.70639  4.175     0.0              Mn +4.49,-4.52,-4.51,+4.51 Ni +1.77,+1.77,-1.76,-1.76 Cu +0.75,+0.75,-0.75,-0.75
r2SCAN+EpsX+D4, parallel spins  -124518.71158  4.135     32.0             Cl |m| 0.00 to 0.11 Mn +4.49,+4.52,+4.51,+4.51 Ni +1.77,+1.77,+1.76,+1.76 Cu +0.75,+0.75,+0.75,+0.75
HSE06+D4, lowest order          -124312.37692  2.119     0.0              Cl |m| 0.00 to 0.12 Mn +4.44,-4.47,-4.46,+4.46 Ni +1.70,+1.70,-1.68,-1.70 Cu +0.68,+0.67,-0.67,-0.67

